# Adsorption by DFT for S1: Ba4Ti3Si3

Its self-consistent runs, the preliminary ones and those for corrections included. Energies and band edges depend on the cutoff and k-points, and different programs and functionals share no zero. A gap that is reported also takes in k-points off these meshes
| Program | Functional | Cutoff (eV) | Cell | Å³/atom | k-points | Energy (eV) | Band edges on its mesh (eV) | Pressure (GPa) | Largest force (eV/Å) |
| --- | --- | --- | --- | --- | --- | --- | --- | --- | --- |
| Our DFT code | r2scan+rvv10 | 500 | Ba8Ti6Si6 | 34.474 | 9 | −66558.86123 |  | −0.039 | 0.0406 |
| Our DFT code | r2scan+rvv10 | 500 | Ba8Ti6Si6 | 34.568 | 15 | −66558.85416 |  | 0.000 | 0.0003 |
| Our DFT code | r2scan+rvv10 | 500 | Ba8Ti6Si6 | 34.568 | 25 | −66558.84585 |  | 0.008 | 0.0075 |
| Our DFT code | r2scan+rvv10 | 500 | Ba8Si6Ti6 | 45.130 | 15 | −66558.16031 |  | −0.088 | 0.0308 |
| Our DFT code | r2scan+rvv10 | 500 | Ba8Si6Ti6 | 45.130 | 15 | −66558.16030 |  | −0.088 | 0.0308 |
| Our DFT code | r2scan+rvv10 | 500 | Ba16Si12Ti12H1 | 44.030 | 6 | −133132.73297 |  | −0.230 | 0.2785 |
| Our DFT code | r2scan+rvv10 | 500 | Ba16Si12Ti12 | 45.130 | 6 | −133116.37323 |  | −0.107 | 0.0284 |
| Our DFT code | r2scan+rvv10 | 500 | Ba16Si12Ti12H1 | 44.030 | 6 | −133132.73717 |  | −0.224 | 0.2880 |
| Our DFT code | r2scan+rvv10 | 500 | Ba16Si12Ti12 | 45.130 | 6 | −133116.37326 |  | −0.107 | 0.0284 |
| Our DFT code | r2scan+rvv10 | 500 | Ba16Si12Ti12H1 | 44.030 | 7 | −133132.55294 |  | −0.147 | 0.3833 |
| Our DFT code | r2scan+rvv10 | 500 | Ba16Si12Ti12H1 | 44.030 | 7 | −133132.54935 |  | −0.146 | 0.3784 |
| Our DFT code | r2scan+rvv10 | 500 | Ba16Si12Ti12H1 | 44.030 | 6 | −133132.67308 |  | −0.140 | 0.0979 |
| Our DFT code | r2scan+rvv10 | 500 | Ba16Si12Ti12 | 45.130 | 6 | −133116.29516 |  | −0.082 | 0.0369 |
| Our DFT code | r2scan+rvv10 | 500 | Ba16Si12Ti12H1 | 44.030 | 6 | −133132.66502 |  | −0.144 | 0.0999 |
| Our DFT code | r2scan+rvv10 | 500 | Ba16Si12Ti12 | 45.130 | 6 | −133116.29514 |  | −0.082 | 0.0370 |
| Our DFT code | r2scan+rvv10 | 500 | Ba16Si12Ti12H1 | 44.030 | 9 | −133132.52644 |  | −0.011 | 0.0338 |
| Our DFT code | r2scan+rvv10 | 500 | Ba16Si12Ti12H1 | 44.030 | 10 | −133132.68953 |  | −0.144 | 0.0980 |
| Our DFT code | r2scan+rvv10 | 500 | Ba16Si12Ti12 | 45.130 | 10 | −133116.31545 |  | −0.087 | 0.0325 |
| Our DFT code | r2scan+rvv10 | 500 | Ba16Si12Ti12H1 | 44.030 | 10 | −133132.68478 |  | −0.148 | 0.1022 |
| Our DFT code | r2scan+rvv10 | 500 | Ba16Si12Ti12 | 45.130 | 10 | −133116.31544 |  | −0.087 | 0.0324 |
| Our DFT code | r2scan+rvv10 | 500 | Ba16Si12Ti12O1 | 44.030 | 7 | −133686.37650 |  | −0.425 | 0.4859 |
| Our DFT code | r2scan+rvv10 | 500 | Ba16Si12Ti12O1 | 44.030 | 7 | −133686.40368 |  | −0.415 | 0.4652 |
| Our DFT code | r2scan+rvv10 | 500 | Ba16Si12Ti12O1 | 44.030 | 9 | −133686.37495 |  | −0.438 | 0.4654 |
| Our DFT code | r2scan+rvv10 | 500 | Ba16Si12Ti12O1 | 44.030 | 9 | −133686.40211 |  | −0.440 | 0.4472 |
| Our DFT code | r2scan+rvv10 | 500 | Ba16Si12Ti12O1 | 44.030 | 6 | −133686.37847 |  | −0.470 | 0.4097 |
| Our DFT code | r2scan+rvv10 | 500 | Ba16Si12Ti12O1 | 44.030 | 6 | −133686.40518 |  | −0.470 | 0.3959 |
| Our DFT code | r2scan+rvv10 | 500 | Ba16Si12Ti12O1 | 44.030 | 6 | −133686.38649 |  | −0.265 | 0.1563 |
| Our DFT code | r2scan+rvv10 | 500 | Ba16Si12Ti12O1 | 44.030 | 9 | −133686.39011 |  | −0.237 | 0.1551 |
| Our DFT code | r2scan+rvv10 | 500 | Ba16Si12Ti12O1 | 44.030 | 9 | −133686.38827 |  | −0.253 | 0.1564 |
| Our DFT code | r2scan+rvv10 | 500 | Ba16Si12Ti12O1 | 44.030 | 16 | −133686.41327 |  | −0.242 | 0.1607 |
| Our DFT code | r2scan+rvv10 | 500 | Ba16Si12Ti12O1 | 44.030 | 16 | −133686.41101 |  | −0.258 | 0.1619 |
| Our DFT code | r2scan+rvv10 | 500 | Ba16Si12Ti12O1 | 44.030 | 10 | −133686.40882 |  | −0.270 | 0.1619 |
| Our DFT code | r2scan+rvv10 | 500 | H2 | 975.000 | 1 | −31.80139 | −10.7587 0.1264 | 0.000 | 0.0089 |
| Our DFT code | r2scan+rvv10 | 500 | O1H2 | 650.000 | 1 | −599.93122 | −7.5152 −0.2824 | −0.000 | 0.0027 |
